# More states and competing phases in DFT: BaTi12Zn4

DFT here is VASP in r²SCAN+rVV10.

S7, as DFT relaxed it:
I4/mmm; a 4.076, b 4.076, c 76.610, α 90.0, β 90.0, γ 90.0
Ba 4e 0.000 0.000 0.775
Ti 4e 0.500 0.500 0.605
Ti 8g 0.500 0.000 0.527
Ti 2a 0.000 0.000 0.000
Ti 8g 0.000 0.500 0.921
Ti 8g 0.000 0.500 0.822
Ti 4e 0.500 0.500 0.653
Ti 4e 0.000 0.000 0.604
Ti 2b 0.500 0.500 0.000
Ti 4e 0.000 0.000 0.653
Ti 4e 0.000 0.000 0.553
Zn 8g 0.500 0.000 0.629
Zn 4e 0.500 0.500 0.553
Zn 4e 0.500 0.500 0.797
Ba has 16 neighbours at 3.35–4.76 Å; Ti has 10 or 12 neighbours at 2.75–2.89 Å; Zn has 8 or 12 neighbours at 2.75–3.35 Å.

The relaxation of S7 on the coarser k-mesh, printed by the script:
step   energy/eV  volume/Å³  force/(eV/Å)  pressure/GPa  cycles
   1  -482.18671    646.341        0.2416        -2.216      44
   2  -482.24914    633.498        0.2921        -0.729      19
   3  -482.26866    628.325        0.3517         0.579      21
   4  -482.30419    631.204        0.1734         0.204      19
   5  -482.31007    636.417        0.1426         -0.31      20
   6  -482.32924     636.33        0.0569        -0.128      19
   7  -482.33427    636.454        0.0219         0.042      16

VASP's OSZICAR for S7, on the final 8×8×1 k-mesh:
       N       E                     dE             d eps       ncg     rms          rms(c)
DAV:   1    -0.551202034324E+03   -0.55120E+03   -0.53795E+01 16272   0.472E+01    0.464E+01
DAV:   2    -0.989134173389E+03   -0.43793E+03   -0.13358E+03 18680   0.173E+02    0.752E+01
DAV:   3    -0.569559404222E+03    0.41957E+03   -0.41794E+02 18880   0.140E+02    0.524E+01
DAV:   4    -0.499902457599E+03    0.69657E+02   -0.73409E+01 19296   0.454E+01    0.321E+01
DAV:   5    -0.478970627859E+03    0.20932E+02   -0.51094E+01 18680   0.263E+01    0.837E+00
DAV:   6    -0.483334924669E+03   -0.43643E+01   -0.13856E+01 19504   0.168E+01    0.740E+00
DAV:   7    -0.486487674181E+03   -0.31527E+01   -0.62762E+00 18600   0.116E+01    0.130E+01
DAV:   8    -0.484793578393E+03    0.16941E+01   -0.23508E+00 19496   0.601E+00    0.108E+01
DAV:   9    -0.483225668783E+03    0.15679E+01   -0.29183E+00 18520   0.558E+00    0.701E+00
DAV:  10    -0.482712306303E+03    0.51336E+00   -0.12463E+00 19272   0.534E+00    0.523E+00
DAV:  11    -0.482343366081E+03    0.36894E+00   -0.12791E+00 18528   0.447E+00    0.297E+00
DAV:  12    -0.482337200345E+03    0.61657E-02   -0.50450E-01 19184   0.294E+00    0.247E+00
DAV:  13    -0.482300543665E+03    0.36657E-01   -0.55346E-01 18832   0.243E+00    0.139E+00
DAV:  14    -0.482319218222E+03   -0.18675E-01   -0.46752E-01 18344   0.194E+00    0.919E-01
DAV:  15    -0.482345955915E+03   -0.26738E-01   -0.25482E-01 19040   0.146E+00    0.773E-01
DAV:  16    -0.482353305368E+03   -0.73495E-02   -0.17764E-01 17784   0.125E+00    0.385E-01
DAV:  17    -0.482374454979E+03   -0.21150E-01   -0.20824E-01 19576   0.800E-01    0.262E-01
DAV:  18    -0.482390042018E+03   -0.15587E-01   -0.15602E-01 19296   0.413E-01    0.201E-01
DAV:  19    -0.482399913151E+03   -0.98711E-02   -0.10158E-01 17176   0.419E-01    0.136E-01
DAV:  20    -0.482406348983E+03   -0.64358E-02   -0.63361E-02 17856   0.279E-01    0.110E-01
DAV:  21    -0.482410076045E+03   -0.37271E-02   -0.38961E-02 15720   0.209E-01    0.635E-02
DAV:  22    -0.482412397396E+03   -0.23214E-02   -0.23162E-02 12920   0.130E-01    0.506E-02
DAV:  23    -0.482413751167E+03   -0.13538E-02   -0.14020E-02 12216   0.118E-01    0.215E-02
DAV:  24    -0.482414591212E+03   -0.84004E-03   -0.84768E-03 10944   0.848E-02    0.147E-02
DAV:  25    -0.482415108797E+03   -0.51758E-03   -0.51708E-03  9576   0.682E-02    0.111E-02
DAV:  26    -0.482415400393E+03   -0.29160E-03   -0.29476E-03  9188   0.541E-02    0.530E-03
DAV:  27    -0.482415578359E+03   -0.17797E-03   -0.17525E-03  9008   0.481E-02    0.393E-03
DAV:  28    -0.482415685120E+03   -0.10676E-03   -0.10557E-03  8896   0.368E-02    0.436E-03
DAV:  29    -0.482415748085E+03   -0.62966E-04   -0.63893E-04  8792   0.350E-02    0.188E-03
DAV:  30    -0.482415787738E+03   -0.39653E-04   -0.39354E-04  8668   0.240E-02    0.185E-03
DAV:  31    -0.482415812056E+03   -0.24318E-04   -0.24407E-04  8520   0.246E-02    0.136E-03
DAV:  32    -0.482415827380E+03   -0.15324E-04   -0.15296E-04  8344   0.172E-02    0.168E-03
DAV:  33    -0.482415837106E+03   -0.97261E-05   -0.96760E-05  8328   0.183E-02
   1 F= -.48241584E+03 E0= -.48233306E+03  d E =-.165563E+00

S2, as DFT relaxed it:
I4mm; a 4.194, b 4.194, c 73.442, α 90.0, β 90.0, γ 90.0
Ba 2a 0.500 0.500 0.281
Ba 2a 0.000 0.000 0.227
Ti 2a 0.000 0.000 0.107
Ti 2a 0.000 0.000 0.007
Ti 4b 0.000 0.500 0.427
Ti 2a 0.500 0.500 0.401
Ti 4b 0.000 0.500 0.328
Ti 2a 0.000 0.000 0.155
Ti 4b 0.500 0.000 0.081
Ti 2a 0.000 0.000 0.055
Ti 4b 0.000 0.500 0.481
Ti 2a 0.500 0.500 0.454
Ti 2a 0.500 0.500 0.353
Ti 4b 0.500 0.000 0.180
Ti 2a 0.500 0.500 0.107
Ti 2a 0.500 0.500 0.007
Ti 2a 0.000 0.000 0.401
Ti 2a 0.500 0.500 0.155
Ti 2a 0.500 0.500 0.055
Ti 2a 0.000 0.000 0.454
Ti 2a 0.000 0.000 0.353
Zn 4b 0.500 0.000 0.031
Zn 4b 0.500 0.000 0.131
Zn 4b 0.000 0.500 0.377
Zn 2a 0.000 0.000 0.304
Zn 2a 0.500 0.500 0.204
Ba has 16 neighbours at 3.40–4.97 Å; Ti has 10 or 12 neighbours at 2.73–2.97 Å; Zn has 8 neighbours at 2.73–3.40 Å.

The relaxation of S2 on the coarser k-mesh, printed by the script:
step   energy/eV  volume/Å³  force/(eV/Å)  pressure/GPa  cycles
   1   -482.0304    649.113         0.217        -2.007      37
   2  -482.09842    636.216        0.2093        -0.385      20
   3  -482.12213     634.96        0.2496         0.205      21
   4  -482.15435    638.329        0.1935         0.033      22
   5  -482.18118    639.316        0.0673        -0.052      19
   6  -482.21012    642.694        0.1195         -0.08      22
   7  -482.21704    643.128        0.0618         0.061      18
   8   -482.2163    646.091        0.0517         0.146      21
   9   -482.2197    644.697        0.0181         0.104      19
  10  -482.20417     648.88        0.0877         0.148      21
  11  -482.21841    646.015        0.0114         0.097      20

VASP's OSZICAR for S2, on the final 8×8×1 k-mesh:
       N       E                     dE             d eps       ncg     rms          rms(c)
DAV:   1    -0.534121366012E+03   -0.53412E+03   -0.60170E+01 17176   0.489E+01    0.379E+01
DAV:   2    -0.888198749528E+03   -0.35408E+03   -0.66946E+02 18536   0.153E+02    0.771E+01
DAV:   3    -0.503598001702E+03    0.38460E+03   -0.28247E+02 18640   0.136E+02    0.388E+01
DAV:   4    -0.486395351537E+03    0.17203E+02   -0.86566E+01 19128   0.394E+01    0.206E+01
DAV:   5    -0.482499910236E+03    0.38954E+01   -0.33127E+01 18776   0.266E+01    0.968E+00
DAV:   6    -0.482836821011E+03   -0.33691E+00   -0.13138E+01 19568   0.160E+01    0.802E+00
DAV:   7    -0.483300857030E+03   -0.46404E+00   -0.63613E+00 18792   0.991E+00    0.773E+00
DAV:   8    -0.484206038857E+03   -0.90518E+00   -0.65504E+00 16672   0.116E+01    0.109E+01
DAV:   9    -0.482432245957E+03    0.17738E+01   -0.33368E+00 19192   0.830E+00    0.583E+00
DAV:  10    -0.482198781578E+03    0.23346E+00   -0.42157E+00 18512   0.672E+00    0.231E+00
DAV:  11    -0.482242115206E+03   -0.43334E-01   -0.10846E+00 18752   0.480E+00    0.134E+00
DAV:  12    -0.482288018284E+03   -0.45903E-01   -0.72200E-01 18904   0.378E+00    0.138E+00
DAV:  13    -0.482268999117E+03    0.19019E-01   -0.30600E-01 18776   0.262E+00    0.812E-01
DAV:  14    -0.482280955946E+03   -0.11957E-01   -0.13208E-01 18040   0.154E+00    0.655E-01
DAV:  15    -0.482281833584E+03   -0.87764E-03   -0.10761E-01 18352   0.130E+00    0.386E-01
DAV:  16    -0.482292756379E+03   -0.10923E-01   -0.86183E-02 18144   0.933E-01    0.286E-01
DAV:  17    -0.482306482211E+03   -0.13726E-01   -0.14715E-01 18248   0.618E-01    0.157E-01
DAV:  18    -0.482317810556E+03   -0.11328E-01   -0.11424E-01 18136   0.423E-01    0.921E-02
DAV:  19    -0.482327128388E+03   -0.93178E-02   -0.88581E-02 17592   0.378E-01    0.145E-01
DAV:  20    -0.482333429173E+03   -0.63008E-02   -0.65853E-02 15736   0.295E-01    0.669E-02
DAV:  21    -0.482338626203E+03   -0.51970E-02   -0.51633E-02 16336   0.184E-01    0.368E-02
DAV:  22    -0.482342157191E+03   -0.35310E-02   -0.34807E-02 14808   0.148E-01    0.366E-02
DAV:  23    -0.482344492629E+03   -0.23354E-02   -0.23150E-02 10776   0.108E-01    0.285E-02
DAV:  24    -0.482346206150E+03   -0.17135E-02   -0.17048E-02 11952   0.985E-02    0.143E-02
DAV:  25    -0.482347356829E+03   -0.11507E-02   -0.11328E-02 10984   0.890E-02    0.133E-02
DAV:  26    -0.482348125578E+03   -0.76875E-03   -0.75890E-03  8952   0.608E-02    0.115E-02
DAV:  27    -0.482348628051E+03   -0.50247E-03   -0.49706E-03  8952   0.498E-02    0.772E-03
DAV:  28    -0.482348968329E+03   -0.34028E-03   -0.33707E-03  8856   0.424E-02    0.370E-03
DAV:  29    -0.482349191929E+03   -0.22360E-03   -0.22221E-03  8768   0.375E-02    0.244E-03
DAV:  30    -0.482349341837E+03   -0.14991E-03   -0.14893E-03  8672   0.318E-02    0.163E-03
DAV:  31    -0.482349442281E+03   -0.10044E-03   -0.99940E-04  8552   0.281E-02    0.984E-04
DAV:  32    -0.482349509913E+03   -0.67632E-04   -0.67078E-04  8488   0.247E-02    0.749E-04
DAV:  33    -0.482349554789E+03   -0.44875E-04   -0.44550E-04  8384   0.211E-02    0.682E-04
DAV:  34    -0.482349585056E+03   -0.30267E-04   -0.29993E-04  8336   0.186E-02    0.720E-04
DAV:  35    -0.482349605167E+03   -0.20112E-04   -0.20012E-04  8216   0.168E-02    0.782E-04
DAV:  36    -0.482349619001E+03   -0.13834E-04   -0.13615E-04  8152   0.151E-02    0.105E-03
DAV:  37    -0.482349628285E+03   -0.92837E-05   -0.92175E-05  8080   0.127E-02
   1 F= -.48234963E+03 E0= -.48224918E+03  d E =-.200904E+00

S3, as DFT relaxed it:
I4mm; a 4.203, b 4.203, c 73.079, α 90.0, β 90.0, γ 90.0
Ba 2a 0.500 0.500 0.722
Ba 2a 0.000 0.000 0.776
Ti 2a 0.000 0.000 0.902
Ti 2a 0.500 0.500 0.503
Ti 4b 0.500 0.000 0.577
Ti 2a 0.500 0.500 0.602
Ti 4b 0.500 0.000 0.676
Ti 2a 0.000 0.000 0.848
Ti 4b 0.000 0.500 0.875
Ti 4b 0.000 0.500 0.929
Ti 2a 0.000 0.000 0.955
Ti 4b 0.500 0.000 0.529
Ti 2a 0.500 0.500 0.650
Ti 4b 0.000 0.500 0.822
Ti 2a 0.500 0.500 0.902
Ti 2a 0.000 0.000 0.503
Ti 2a 0.000 0.000 0.602
Ti 2a 0.500 0.500 0.848
Ti 2a 0.500 0.500 0.955
Ti 2a 0.000 0.000 0.650
Zn 4b 0.000 0.500 0.979
Zn 4b 0.500 0.000 0.626
Zn 2a 0.500 0.500 0.553
Zn 2a 0.000 0.000 0.700
Zn 2a 0.000 0.000 0.553
Zn 2a 0.500 0.500 0.799
Ba has 16 neighbours at 3.40–4.93 Å; Ti has 10 or 12 neighbours at 2.71–2.97 Å; Zn has 8 neighbours at 2.71–3.41 Å.

The relaxation of S3 on the coarser k-mesh, printed by the script:
step   energy/eV  volume/Å³  force/(eV/Å)  pressure/GPa  cycles
   1  -482.01964    650.727        0.2688        -2.067      52
   2  -482.02634    637.826        0.3569         -0.78      20
   3  -482.13533    635.823        0.1732        -0.008      20
   4  -482.18837    641.431        0.0724        -0.175      23
   5  -482.21032    643.179        0.0596        -0.026      20
   6  -482.22352     645.54        0.0154         0.077      21

VASP's OSZICAR for S3, on the final 8×8×1 k-mesh:
       N       E                     dE             d eps       ncg     rms          rms(c)
DAV:   1    -0.490958132115E+03   -0.49096E+03   -0.24201E+01 16624   0.361E+01    0.156E+01
DAV:   2    -0.564725629899E+03   -0.73767E+02   -0.11407E+02 18088   0.730E+01    0.523E+01
DAV:   3    -0.478805812375E+03    0.85920E+02   -0.77863E+01 18760   0.542E+01    0.976E+00
DAV:   4    -0.482507267318E+03   -0.37015E+01   -0.14067E+01 18688   0.193E+01    0.482E+00
DAV:   5    -0.482452915194E+03    0.54352E-01   -0.40282E+00 19544   0.795E+00    0.354E+00
DAV:   6    -0.482364453311E+03    0.88462E-01   -0.12058E+00 18696   0.551E+00    0.221E+00
DAV:   7    -0.482378183035E+03   -0.13730E-01   -0.62413E-01 17776   0.455E+00    0.210E+00
DAV:   8    -0.482309330086E+03    0.68853E-01   -0.37537E-01 17992   0.381E+00    0.119E+00
DAV:   9    -0.482310660139E+03   -0.13301E-02   -0.24645E-01 18800   0.251E+00    0.658E-01
DAV:  10    -0.482316610361E+03   -0.59502E-02   -0.12332E-01 18464   0.160E+00    0.423E-01
DAV:  11    -0.482322317195E+03   -0.57068E-02   -0.59340E-02 18216   0.136E+00    0.357E-01
DAV:  12    -0.482322994464E+03   -0.67727E-03   -0.34237E-02 17648   0.112E+00    0.248E-01
DAV:  13    -0.482323574612E+03   -0.58015E-03   -0.16568E-02 18136   0.739E-01    0.166E-01
DAV:  14    -0.482324032559E+03   -0.45795E-03   -0.78852E-03 18152   0.388E-01    0.106E-01
DAV:  15    -0.482324305998E+03   -0.27344E-03   -0.52086E-03 17192   0.246E-01    0.591E-02
DAV:  16    -0.482324539803E+03   -0.23380E-03   -0.31364E-03 16448   0.222E-01    0.305E-02
DAV:  17    -0.482324730296E+03   -0.19049E-03   -0.19437E-03 14944   0.137E-01    0.228E-02
DAV:  18    -0.482324848807E+03   -0.11851E-03   -0.12534E-03 10904   0.938E-02    0.122E-02
DAV:  19    -0.482324930350E+03   -0.81543E-04   -0.84749E-04  9672   0.739E-02    0.902E-03
DAV:  20    -0.482324986493E+03   -0.56144E-04   -0.58881E-04  9208   0.504E-02    0.304E-03
DAV:  21    -0.482325027106E+03   -0.40612E-04   -0.41301E-04  8976   0.401E-02    0.243E-03
DAV:  22    -0.482325056030E+03   -0.28924E-04   -0.29014E-04  8744   0.330E-02    0.224E-03
DAV:  23    -0.482325076298E+03   -0.20268E-04   -0.20550E-04  8672   0.267E-02    0.123E-03
DAV:  24    -0.482325090824E+03   -0.14527E-04   -0.14709E-04  8600   0.221E-02    0.743E-04
DAV:  25    -0.482325101297E+03   -0.10473E-04   -0.10541E-04  8512   0.204E-02    0.643E-04
DAV:  26    -0.482325108835E+03   -0.75375E-05   -0.76077E-05  8400   0.162E-02
   1 F= -.48232511E+03 E0= -.48222798E+03  d E =-.194266E+00

S11, as DFT relaxed it:
I4mm; a 4.058, b 4.058, c 77.334, α 90.0, β 90.0, γ 90.0
Ba 2a 0.000 0.000 0.046
Ba 2a 0.500 0.500 0.097
Ti 2a 0.500 0.500 0.223
Ti 4b 0.000 0.500 0.299
Ti 2a 0.500 0.500 0.325
Ti 4b 0.000 0.500 0.400
Ti 2a 0.500 0.500 0.426
Ti 4b 0.000 0.500 0.499
Ti 2a 0.500 0.500 0.169
Ti 4b 0.000 0.500 0.196
Ti 4b 0.000 0.500 0.247
Ti 2a 0.500 0.500 0.272
Ti 4b 0.000 0.500 0.351
Ti 2a 0.500 0.500 0.475
Ti 4b 0.000 0.500 0.144
Ti 2a 0.000 0.000 0.325
Ti 2a 0.000 0.000 0.426
Ti 2a 0.000 0.000 0.169
Ti 2a 0.000 0.000 0.474
Zn 4b 0.000 0.500 0.450
Zn 2a 0.500 0.500 0.376
Zn 2a 0.500 0.500 0.024
Zn 2a 0.000 0.000 0.222
Zn 2a 0.000 0.000 0.273
Zn 2a 0.000 0.000 0.376
Zn 2a 0.000 0.000 0.120
Ba has 16 neighbours at 3.36–4.84 Å; Ti has 10 or 12 neighbours at 2.75–2.89 Å; Zn has 8 or 12 neighbours at 2.75–3.38 Å.

The relaxation of S11 on the coarser k-mesh, printed by the script:
step   energy/eV  volume/Å³  force/(eV/Å)  pressure/GPa  cycles
   1  -482.15213    645.837        0.2198        -2.209      40
   2  -482.23651    633.006        0.2488         -0.65      21
   3  -482.27496    631.107        0.2104        -0.113      21
   4  -482.29883    632.196        0.1128         0.033      19
   5  -482.31074    634.291        0.1158          0.27      22
   6  -482.32647    637.162        0.0334         0.123      20
   7  -482.30156    637.162        0.0985         0.119      41
   8  -482.25785    646.766         0.181          -0.7      20
   9  -482.30472    636.747        0.0148         0.122      20

VASP's OSZICAR for S11, on the final 8×8×1 k-mesh:
       N       E                     dE             d eps       ncg     rms          rms(c)
DAV:   1    -0.787132643805E+03   -0.78713E+03   -0.40703E+02 19035   0.974E+01    0.683E+01
DAV:   2    -0.116565814595E+04   -0.37853E+03   -0.40764E+03 19215   0.284E+02    0.953E+01
DAV:   3    -0.586788612227E+03    0.57887E+03   -0.10560E+03 19665   0.196E+02    0.585E+01
DAV:   4    -0.501952343248E+03    0.84836E+02   -0.30471E+02 20865   0.787E+01    0.372E+01
DAV:   5    -0.480414420725E+03    0.21538E+02   -0.14191E+02 19875   0.418E+01    0.188E+01
DAV:   6    -0.483899634789E+03   -0.34852E+01   -0.55877E+01 21210   0.332E+01    0.149E+01
DAV:   7    -0.486438714262E+03   -0.25391E+01   -0.33295E+01 19200   0.204E+01    0.170E+01
DAV:   8    -0.481923707498E+03    0.45150E+01   -0.29427E+01 18915   0.187E+01    0.964E+00
DAV:   9    -0.482738334234E+03   -0.81463E+00   -0.31669E+01 19650   0.170E+01    0.731E+00
DAV:  10    -0.482735321239E+03    0.30130E-02   -0.97122E+00 19620   0.126E+01    0.570E+00
DAV:  11    -0.482220204765E+03    0.51512E+00   -0.51813E+00 19320   0.896E+00    0.307E+00
DAV:  12    -0.482344562510E+03   -0.12436E+00   -0.34512E+00 19515   0.575E+00    0.230E+00
DAV:  13    -0.482390719355E+03   -0.46157E-01   -0.16169E+00 19425   0.355E+00    0.198E+00
DAV:  14    -0.482362693652E+03    0.28026E-01   -0.60124E-01 18300   0.303E+00    0.112E+00
DAV:  15    -0.482383285581E+03   -0.20592E-01   -0.57447E-01 19680   0.295E+00    0.868E-01
DAV:  16    -0.482386897751E+03   -0.36122E-02   -0.19374E-01 19380   0.193E+00    0.487E-01
DAV:  17    -0.482391642582E+03   -0.47448E-02   -0.85461E-02 18990   0.112E+00    0.395E-01
DAV:  18    -0.482392786208E+03   -0.11436E-02   -0.49281E-02 19320   0.805E-01    0.178E-01
DAV:  19    -0.482395218157E+03   -0.24319E-02   -0.26244E-02 19800   0.573E-01    0.189E-01
DAV:  20    -0.482395806806E+03   -0.58865E-03   -0.12873E-02 19275   0.376E-01    0.116E-01
DAV:  21    -0.482396274721E+03   -0.46792E-03   -0.74152E-03 17880   0.248E-01    0.880E-02
DAV:  22    -0.482396527577E+03   -0.25286E-03   -0.44499E-03 18510   0.251E-01    0.666E-02
DAV:  23    -0.482396650821E+03   -0.12324E-03   -0.21338E-03 17325   0.128E-01    0.406E-02
DAV:  24    -0.482396730601E+03   -0.79780E-04   -0.99979E-04 12030   0.780E-02    0.254E-02
DAV:  25    -0.482396783235E+03   -0.52634E-04   -0.58089E-04 13650   0.731E-02    0.263E-02
DAV:  26    -0.482396799269E+03   -0.16034E-04   -0.30293E-04 11175   0.484E-02    0.134E-02
DAV:  27    -0.482396813994E+03   -0.14725E-04   -0.15296E-04 10215   0.322E-02    0.859E-03
DAV:  28    -0.482396822089E+03   -0.80954E-05   -0.84701E-05 10080   0.278E-02
   1 F= -.48239682E+03 E0= -.48230471E+03  d E =-.184230E+00

S19, as DFT relaxed it:
Cm; a 77.725, b 4.040, c 4.047, α 90.0, β 92.8, γ 90.0
Ba 2a 0.781 0.500 0.792
Ba 2a 0.731 0.000 0.221
Ti 2a 0.607 0.000 0.103
Ti 2a 0.530 0.000 0.530
Ti 2a 0.928 0.500 0.432
Ti 2a 0.902 0.500 0.907
Ti 2a 0.828 0.500 0.337
Ti 2a 0.659 0.000 0.153
Ti 2a 0.581 0.000 0.579
Ti 2a 0.979 0.500 0.481
Ti 2a 0.853 0.500 0.861
Ti 2a 0.684 0.000 0.676
Ti 2a 0.607 0.500 0.603
Ti 2a 0.530 0.500 0.030
Ti 2a 0.504 0.500 0.505
Ti 2a 0.928 0.000 0.932
Ti 2a 0.902 0.000 0.407
Ti 2a 0.828 0.000 0.837
Ti 2a 0.658 0.500 0.652
Ti 2a 0.633 0.500 0.128
Ti 2a 0.581 0.500 0.079
Ti 2a 0.554 0.500 0.554
Ti 2a 0.979 0.000 0.981
Ti 2a 0.954 0.000 0.457
Ti 2a 0.853 0.000 0.361
Ti 2a 0.683 0.500 0.176
Zn 2a 0.504 0.000 0.005
Zn 2a 0.632 0.000 0.628
Zn 2a 0.555 0.000 0.054
Zn 2a 0.878 0.500 0.384
Zn 2a 0.954 0.500 0.957
Zn 2a 0.804 0.000 0.314
Zn 2a 0.878 0.000 0.884
Zn 2a 0.708 0.500 0.699
Ba has 14 neighbours at 3.36–4.79 Å; Ti has 10 or 12 neighbours at 2.76–2.91 Å; Zn has 8 or 12 neighbours at 2.76–3.37 Å.

The relaxation of S19 on the coarser k-mesh, printed by the script:
step   energy/eV  volume/Å³  force/(eV/Å)  pressure/GPa  cycles
   1  -482.11303    643.211         0.247        -2.284      43
   2  -482.18445    630.431        0.2653        -0.936      20
   3  -482.21406    626.798        0.2026        -0.075      20
   4  -482.26261    630.556        0.1417         0.055      22
   5  -482.28266    632.625        0.0605         0.004      20
   6  -482.28913    636.045        0.0439        -0.045      20
   7  -482.29036    634.635        0.0112         0.027      18

VASP's OSZICAR for S19, on the final 8×8×1 k-mesh:
       N       E                     dE             d eps       ncg     rms          rms(c)
DAV:   1    -0.579089028538E+03   -0.57909E+03   -0.83830E+01 28352   0.742E+01    0.404E+01
DAV:   2    -0.876380899014E+03   -0.29729E+03   -0.55065E+02 28848   0.137E+02    0.806E+01
DAV:   3    -0.519533388222E+03    0.35685E+03   -0.45987E+02 29904   0.160E+02    0.439E+01
DAV:   4    -0.483155967938E+03    0.36377E+02   -0.97054E+01 31072   0.463E+01    0.171E+01
DAV:   5    -0.482370178237E+03    0.78579E+00   -0.42214E+01 30352   0.274E+01    0.920E+00
DAV:   6    -0.482308953056E+03    0.61225E-01   -0.11151E+01 32072   0.182E+01    0.604E+00
DAV:   7    -0.483285615458E+03   -0.97666E+00   -0.10387E+01 28848   0.152E+01    0.877E+00
DAV:   8    -0.482741437003E+03    0.54418E+00   -0.40076E+00 29512   0.104E+01    0.745E+00
DAV:   9    -0.481937614468E+03    0.80382E+00   -0.35250E+00 29152   0.680E+00    0.303E+00
DAV:  10    -0.482099127875E+03   -0.16151E+00   -0.25290E+00 29704   0.617E+00    0.143E+00
DAV:  11    -0.482188096012E+03   -0.88968E-01   -0.12896E+00 30072   0.412E+00    0.123E+00
DAV:  12    -0.482239196726E+03   -0.51101E-01   -0.84043E-01 29416   0.308E+00    0.887E-01
DAV:  13    -0.482285462732E+03   -0.46266E-01   -0.54686E-01 29656   0.231E+00    0.529E-01
DAV:  14    -0.482325520918E+03   -0.40058E-01   -0.35341E-01 29184   0.142E+00    0.477E-01
DAV:  15    -0.482348914542E+03   -0.23394E-01   -0.23805E-01 29248   0.116E+00    0.451E-01
DAV:  16    -0.482361216731E+03   -0.12302E-01   -0.16764E-01 29168   0.948E-01    0.248E-01
DAV:  17    -0.482371343044E+03   -0.10126E-01   -0.11080E-01 29632   0.779E-01    0.105E-01
DAV:  18    -0.482378166734E+03   -0.68237E-02   -0.67630E-02 29448   0.479E-01    0.866E-02
DAV:  19    -0.482382509010E+03   -0.43423E-02   -0.43431E-02 26624   0.306E-01    0.610E-02
DAV:  20    -0.482385266527E+03   -0.27575E-02   -0.27563E-02 26704   0.239E-01    0.545E-02
DAV:  21    -0.482387042019E+03   -0.17755E-02   -0.17454E-02 23736   0.198E-01    0.459E-02
DAV:  22    -0.482388112791E+03   -0.10708E-02   -0.10987E-02 17592   0.131E-01    0.190E-02
DAV:  23    -0.482388823705E+03   -0.71091E-03   -0.70105E-03 16328   0.101E-01    0.160E-02
DAV:  24    -0.482389263446E+03   -0.43974E-03   -0.43775E-03 15952   0.736E-02    0.118E-02
DAV:  25    -0.482389540134E+03   -0.27669E-03   -0.27791E-03 15472   0.603E-02    0.608E-03
DAV:  26    -0.482389713412E+03   -0.17328E-03   -0.17227E-03 15088   0.495E-02    0.361E-03
DAV:  27    -0.482389823240E+03   -0.10983E-03   -0.10891E-03 14888   0.402E-02    0.270E-03
DAV:  28    -0.482389891953E+03   -0.68713E-04   -0.67572E-04 14592   0.326E-02    0.202E-03
DAV:  29    -0.482389935244E+03   -0.43291E-04   -0.42251E-04 14392   0.287E-02    0.163E-03
DAV:  30    -0.482389961636E+03   -0.26392E-04   -0.26154E-04 14160   0.233E-02    0.949E-04
DAV:  31    -0.482389977752E+03   -0.16116E-04   -0.16123E-04 13976   0.197E-02    0.716E-04
DAV:  32    -0.482389987538E+03   -0.97859E-05   -0.98125E-05 13800   0.175E-02
   1 F= -.48238999E+03 E0= -.48229966E+03  d E =-.180652E+00

S156, as DFT relaxed it:
Cm; a 77.263, b 4.038, c 4.038, α 90.0, β 93.0, γ 90.0
Ba 2a 0.729 0.500 0.730
Ba 2a 0.780 0.500 0.781
Ti 2a 0.604 0.500 0.606
Ti 2a 0.529 0.000 0.531
Ti 2a 0.502 0.500 0.505
Ti 2a 0.923 0.500 0.428
Ti 2a 0.897 0.000 0.402
Ti 2a 0.823 0.500 0.329
Ti 2a 0.657 0.500 0.657
Ti 2a 0.578 0.000 0.580
Ti 2a 0.976 0.500 0.479
Ti 2a 0.848 0.000 0.354
Ti 2a 0.682 0.000 0.682
Ti 2a 0.604 0.000 0.106
Ti 2a 0.529 0.500 0.031
Ti 2a 0.502 0.000 0.005
Ti 2a 0.923 0.000 0.928
Ti 2a 0.897 0.500 0.902
Ti 2a 0.823 0.000 0.829
Ti 2a 0.656 0.000 0.157
Ti 2a 0.630 0.500 0.131
Ti 2a 0.578 0.500 0.080
Ti 2a 0.976 0.000 0.979
Ti 2a 0.950 0.500 0.954
Ti 2a 0.848 0.500 0.854
Ti 2a 0.682 0.500 0.182
Zn 2a 0.752 0.000 0.253
Zn 2a 0.630 0.000 0.631
Zn 2a 0.553 0.500 0.556
Zn 2a 0.873 0.500 0.378
Zn 2a 0.949 0.000 0.453
Zn 2a 0.553 0.000 0.056
Zn 2a 0.873 0.000 0.878
Zn 2a 0.707 0.000 0.208
Ba has 13 neighbours at 3.33–4.04 Å; Ti has 9 to 12 neighbours at 2.75–3.90 Å; Zn has 8 or 12 neighbours at 2.75–3.58 Å.

The relaxation of S156 on the coarser k-mesh, printed by the script:
step   energy/eV  volume/Å³  force/(eV/Å)  pressure/GPa  cycles
   1  -481.76616    643.698        0.3881        -2.184      43
   2  -481.82883    630.875        0.4186        -0.844      21
   3  -481.93876    628.527        0.0605          0.23      21
   4  -481.93685    629.359        0.0452         0.086      19
   5  -481.94379    628.932        0.0212         0.152      19

VASP's OSZICAR for S156, on the final 8×8×1 k-mesh:
       N       E                     dE             d eps       ncg     rms          rms(c)
DAV:   1    -0.708961575075E+03   -0.70896E+03   -0.12257E+02 29104   0.872E+01    0.582E+01
DAV:   2    -0.105596618102E+04   -0.34700E+03   -0.20548E+03 29120   0.255E+02    0.888E+01
DAV:   3    -0.529692672444E+03    0.52627E+03   -0.80669E+02 31032   0.205E+02    0.506E+01
DAV:   4    -0.483031172001E+03    0.46662E+02   -0.19288E+02 32160   0.670E+01    0.236E+01
DAV:   5    -0.482014136612E+03    0.10170E+01   -0.77433E+01 30744   0.488E+01    0.136E+01
DAV:   6    -0.482083417120E+03   -0.69281E-01   -0.34292E+01 31588   0.267E+01    0.110E+01
DAV:   7    -0.487547972384E+03   -0.54646E+01   -0.31731E+01 28680   0.249E+01    0.167E+01
DAV:   8    -0.483216044937E+03    0.43319E+01   -0.13456E+01 29896   0.170E+01    0.127E+01
DAV:   9    -0.480902514637E+03    0.23135E+01   -0.10643E+01 31280   0.131E+01    0.413E+00
DAV:  10    -0.481537813813E+03   -0.63530E+00   -0.57403E+00 31000   0.945E+00    0.325E+00
DAV:  11    -0.481648397309E+03   -0.11058E+00   -0.34582E+00 30280   0.691E+00    0.205E+00
DAV:  12    -0.481756862165E+03   -0.10846E+00   -0.19071E+00 29880   0.462E+00    0.128E+00
DAV:  13    -0.481884525211E+03   -0.12766E+00   -0.11634E+00 29392   0.393E+00    0.126E+00
DAV:  14    -0.481930320279E+03   -0.45795E-01   -0.66784E-01 29192   0.278E+00    0.952E-01
DAV:  15    -0.481962269334E+03   -0.31949E-01   -0.47987E-01 27688   0.260E+00    0.790E-01
DAV:  16    -0.481975636299E+03   -0.13367E-01   -0.32326E-01 30392   0.190E+00    0.349E-01
DAV:  17    -0.481992607544E+03   -0.16971E-01   -0.17464E-01 30608   0.103E+00    0.294E-01
DAV:  18    -0.482002651245E+03   -0.10044E-01   -0.11091E-01 29160   0.665E-01    0.229E-01
DAV:  19    -0.482009539082E+03   -0.68878E-02   -0.75221E-02 30136   0.523E-01    0.157E-01
DAV:  20    -0.482014395678E+03   -0.48566E-02   -0.52455E-02 30080   0.476E-01    0.111E-01
DAV:  21    -0.482017701907E+03   -0.33062E-02   -0.34215E-02 27872   0.320E-01    0.747E-02
DAV:  22    -0.482020036152E+03   -0.23342E-02   -0.23622E-02 24768   0.217E-01    0.330E-02
DAV:  23    -0.482021704362E+03   -0.16682E-02   -0.16681E-02 23144   0.142E-01    0.216E-02
DAV:  24    -0.482022886271E+03   -0.11819E-02   -0.11681E-02 17488   0.117E-01    0.166E-02
DAV:  25    -0.482023717195E+03   -0.83092E-03   -0.82455E-03 16472   0.958E-02    0.130E-02
DAV:  26    -0.482024322855E+03   -0.60566E-03   -0.59513E-03 16600   0.781E-02    0.773E-03
DAV:  27    -0.482024736296E+03   -0.41344E-03   -0.40646E-03 15400   0.614E-02    0.568E-03
DAV:  28    -0.482025029493E+03   -0.29320E-03   -0.28732E-03 15120   0.499E-02    0.571E-03
DAV:  29    -0.482025217029E+03   -0.18754E-03   -0.18500E-03 14912   0.441E-02    0.243E-03
DAV:  30    -0.482025345884E+03   -0.12886E-03   -0.12720E-03 14664   0.347E-02    0.209E-03
DAV:  31    -0.482025432149E+03   -0.86265E-04   -0.85557E-04 14512   0.307E-02    0.135E-03
DAV:  32    -0.482025491929E+03   -0.59780E-04   -0.59053E-04 14288   0.258E-02    0.854E-04
DAV:  33    -0.482025532067E+03   -0.40139E-04   -0.39860E-04 14032   0.214E-02    0.790E-04
DAV:  34    -0.482025560005E+03   -0.27938E-04   -0.27611E-04 13896   0.199E-02    0.644E-04
DAV:  35    -0.482025577848E+03   -0.17843E-04   -0.17694E-04 13760   0.155E-02    0.853E-04
DAV:  36    -0.482025589153E+03   -0.11305E-04   -0.11341E-04 13616   0.145E-02    0.230E-03
DAV:  37    -0.482025596503E+03   -0.73499E-05   -0.71650E-05 13432   0.129E-02
   1 F= -.48202560E+03 E0= -.48194163E+03  d E =-.167933E+00

S277, as DFT relaxed it:
P4mm; a 4.064, b 4.064, c 38.194, α 90.0, β 90.0, γ 90.0
Ba 1b 0.500 0.500 0.904
Ba 1b 0.500 0.500 0.801
Ti 1b 0.500 0.500 0.545
Ti 2c 0.500 0.000 0.394
Ti 1b 0.500 0.500 0.340
Ti 2c 0.500 0.000 0.188
Ti 1b 0.500 0.500 0.135
Ti 1b 0.500 0.500 0.655
Ti 2c 0.500 0.000 0.600
Ti 2c 0.500 0.000 0.493
Ti 2c 0.500 0.000 0.287
Ti 2c 0.500 0.000 0.080
Ti 1b 0.500 0.500 0.027
Ti 2c 0.500 0.000 0.706
Ti 1a 0.000 0.000 0.545
Ti 1a 0.000 0.000 0.340
Ti 1a 0.000 0.000 0.135
Ti 1a 0.000 0.000 0.654
Ti 1a 0.000 0.000 0.026
Zn 2c 0.500 0.000 0.978
Zn 1b 0.500 0.500 0.443
Zn 1b 0.500 0.500 0.237
Zn 1a 0.000 0.000 0.851
Zn 1a 0.000 0.000 0.443
Zn 1a 0.000 0.000 0.237
Zn 1a 0.000 0.000 0.755
Ba has 13 neighbours at 3.37–4.06 Å; Ti has 10 or 12 neighbours at 2.74–2.93 Å; Zn has 6 to 12 neighbours at 2.74–3.51 Å.

The relaxation of S277 on the coarser k-mesh, printed by the script:
step   energy/eV  volume/Å³  force/(eV/Å)  pressure/GPa  cycles
   1  -481.20808    644.803        0.2372        -1.987      47
   2  -481.26925    631.992        0.2011        -0.533      22
   3  -481.33139    631.375        0.0792         0.141      21
   4  -481.34619    630.924        0.0252         0.171      19
   5  -481.35017    630.984        0.0327         0.133      19
   6  -481.47465    630.984        0.1252         0.079      32
   7  -481.41187    643.685        0.1391         -1.34      20
   8  -481.48302    631.034        0.1574         0.081      21
   9    -481.486    630.945        0.0371          0.08      17

VASP's OSZICAR for S277, on the final 8×8×1 k-mesh:
       N       E                     dE             d eps       ncg     rms          rms(c)
DAV:   1    -0.490519927316E+03   -0.49052E+03   -0.21356E+01 11288   0.323E+01    0.159E+01
DAV:   2    -0.567600270775E+03   -0.77080E+02   -0.12711E+02 13216   0.709E+01    0.467E+01
DAV:   3    -0.479657857442E+03    0.87942E+02   -0.83293E+01 13400   0.549E+01    0.121E+01
DAV:   4    -0.481743121686E+03   -0.20853E+01   -0.15558E+01 13472   0.194E+01    0.491E+00
DAV:   5    -0.481679041827E+03    0.64080E-01   -0.38534E+00 13816   0.913E+00    0.339E+00
DAV:   6    -0.481739562376E+03   -0.60521E-01   -0.15543E+00 13240   0.590E+00    0.301E+00
DAV:   7    -0.481660563555E+03    0.78999E-01   -0.13517E+00 12216   0.494E+00    0.249E+00
DAV:   8    -0.481565011349E+03    0.95552E-01   -0.53859E-01 12928   0.517E+00    0.982E-01
DAV:   9    -0.481570850029E+03   -0.58387E-02   -0.22631E-01 12984   0.279E+00    0.626E-01
DAV:  10    -0.481576138596E+03   -0.52886E-02   -0.76469E-02 13408   0.163E+00    0.419E-01
DAV:  11    -0.481581055104E+03   -0.49165E-02   -0.42051E-02 13728   0.101E+00    0.349E-01
DAV:  12    -0.481581924997E+03   -0.86989E-03   -0.23585E-02 12288   0.840E-01    0.228E-01
DAV:  13    -0.481582236266E+03   -0.31127E-03   -0.12087E-02 12664   0.533E-01    0.120E-01
DAV:  14    -0.481582669615E+03   -0.43335E-03   -0.63571E-03 12440   0.313E-01    0.739E-02
DAV:  15    -0.481582969916E+03   -0.30030E-03   -0.36851E-03 12152   0.205E-01    0.477E-02
DAV:  16    -0.481583155373E+03   -0.18546E-03   -0.22212E-03 11104   0.172E-01    0.362E-02
DAV:  17    -0.481583247826E+03   -0.92453E-04   -0.13267E-03  9112   0.110E-01    0.206E-02
DAV:  18    -0.481583320563E+03   -0.72737E-04   -0.82781E-04  7552   0.739E-02    0.158E-02
DAV:  19    -0.481583370499E+03   -0.49936E-04   -0.53416E-04  7064   0.582E-02    0.677E-03
DAV:  20    -0.481583404722E+03   -0.34223E-04   -0.34436E-04  6552   0.440E-02    0.416E-03
DAV:  21    -0.481583426824E+03   -0.22102E-04   -0.22698E-04  6360   0.339E-02    0.281E-03
DAV:  22    -0.481583441090E+03   -0.14266E-04   -0.15130E-04  6320   0.285E-02    0.153E-03
DAV:  23    -0.481583450506E+03   -0.94158E-05   -0.10164E-04  6240   0.237E-02
   1 F= -.48158345E+03 E0= -.48148537E+03  d E =-.196159E+00

S286, as DFT relaxed it:
P1; a 4.042, b 4.090, c 38.650, α 90.1, β 93.0, γ 90.0
Ba 0.957 0.493 0.400
Ba 0.400 0.512 0.292
Ti 0.705 0.504 0.900
Ti 0.178 0.503 0.846
Ti 0.599 0.500 0.687
Ti 0.073 0.499 0.635
Ti 0.333 0.508 0.155
Ti 0.807 0.507 0.104
Ti 0.758 0.505 0.006
Ti 0.232 0.504 0.954
Ti 0.651 0.502 0.792
Ti 0.547 0.498 0.582
Ti 0.125 0.501 0.739
Ti 0.021 0.497 0.529
Ti 0.859 0.509 0.208
Ti 0.205 0.004 0.899
Ti 0.678 0.003 0.845
Ti 0.573 0.999 0.635
Ti 0.833 0.008 0.156
Ti 0.307 0.007 0.104
Ti 0.258 0.005 0.006
Ti 0.732 0.004 0.954
Ti 0.152 0.002 0.792
Ti 0.047 0.998 0.582
Ti 0.625 0.001 0.739
Ti 0.521 0.997 0.530
Zn 0.283 0.506 0.055
Zn 0.496 0.495 0.479
Zn 0.783 0.006 0.055
Zn 0.099 0.000 0.687
Zn 0.996 0.995 0.480
Zn 0.478 0.994 0.442
Zn 0.879 0.010 0.249
Zn 0.358 0.008 0.206
Ba has 12 or 14 neighbours at 3.31–4.62 Å; Ti has 12 neighbours at 2.57–3.82 Å; Zn has 8 or 12 neighbours at 2.48–3.90 Å.

The relaxation of S286 on the coarser k-mesh, printed by the script:
step   energy/eV  volume/Å³  force/(eV/Å)  pressure/GPa  cycles
   1  -481.54654    652.001        0.3653        -2.192      32
   2  -481.61886    639.048        0.3314        -0.992      21
   3  -481.68808    636.598        0.0813        -0.042      20
   4  -481.70097    637.311         0.058         0.087      20
   5  -481.70616     638.08        0.0248         0.165      19

VASP's OSZICAR for S286, on the final 8×8×1 k-mesh:
       N       E                     dE             d eps       ncg     rms          rms(c)
DAV:   1    -0.549978183516E+03   -0.54998E+03   -0.58914E+01 28480   0.582E+01    0.412E+01
DAV:   2    -0.916291607142E+03   -0.36631E+03   -0.84612E+02 29824   0.198E+02    0.743E+01
DAV:   3    -0.527202177618E+03    0.38909E+03   -0.21571E+02 30408   0.118E+02    0.442E+01
DAV:   4    -0.487974708077E+03    0.39227E+02   -0.85894E+01 32040   0.491E+01    0.227E+01
DAV:   5    -0.481135639006E+03    0.68391E+01   -0.42625E+01 28936   0.303E+01    0.106E+01
DAV:   6    -0.481296225411E+03   -0.16059E+00   -0.15903E+01 31760   0.205E+01    0.664E+00
DAV:   7    -0.482551715134E+03   -0.12555E+01   -0.11297E+01 28344   0.164E+01    0.948E+00
DAV:   8    -0.481374968264E+03    0.11767E+01   -0.70668E+00 29016   0.137E+01    0.517E+00
DAV:   9    -0.481392299780E+03   -0.17332E-01   -0.44036E+00 30352   0.794E+00    0.260E+00
DAV:  10    -0.481516358593E+03   -0.12406E+00   -0.22186E+00 29608   0.567E+00    0.170E+00
DAV:  11    -0.481626135437E+03   -0.10978E+00   -0.11556E+00 28424   0.379E+00    0.183E+00
DAV:  12    -0.481636984507E+03   -0.10849E-01   -0.10274E+00 28304   0.374E+00    0.102E+00
DAV:  13    -0.481710788434E+03   -0.73804E-01   -0.49391E-01 29728   0.252E+00    0.145E+00
DAV:  14    -0.481715969517E+03   -0.51811E-02   -0.31613E-01 28832   0.169E+00    0.957E-01
DAV:  15    -0.481723066230E+03   -0.70967E-02   -0.25888E-01 27952   0.153E+00    0.381E-01
DAV:  16    -0.481740373215E+03   -0.17307E-01   -0.19050E-01 30200   0.106E+00    0.159E-01
DAV:  17    -0.481754040705E+03   -0.13667E-01   -0.12866E-01 30088   0.645E-01    0.130E-01
DAV:  18    -0.481764323894E+03   -0.10283E-01   -0.96072E-02 29392   0.391E-01    0.851E-02
DAV:  19    -0.481772352512E+03   -0.80286E-02   -0.73272E-02 28416   0.358E-01    0.105E-01
DAV:  20    -0.481777907056E+03   -0.55545E-02   -0.54734E-02 23832   0.299E-01    0.477E-02
DAV:  21    -0.481782424897E+03   -0.45178E-02   -0.40445E-02 24432   0.228E-01    0.726E-02
DAV:  22    -0.481786899117E+03   -0.44742E-02   -0.30589E-02 22464   0.180E-01    0.448E-02
DAV:  23    -0.481791880490E+03   -0.49814E-02   -0.42464E-02 17584   0.113E-01    0.522E-02
DAV:  24    -0.481795438251E+03   -0.35578E-02   -0.34393E-02 15808   0.102E-01    0.707E-02
DAV:  25    -0.481797710062E+03   -0.22718E-02   -0.22520E-02 15184   0.758E-02    0.675E-02
DAV:  26    -0.481799118953E+03   -0.14089E-02   -0.14689E-02 21816   0.995E-02    0.283E-02
DAV:  27    -0.481800052635E+03   -0.93368E-03   -0.91997E-03 22200   0.844E-02    0.171E-02
DAV:  28    -0.481800633729E+03   -0.58109E-03   -0.57613E-03 16168   0.577E-02    0.157E-02
DAV:  29    -0.481800999786E+03   -0.36606E-03   -0.36173E-03 14160   0.477E-02    0.116E-02
DAV:  30    -0.481801229228E+03   -0.22944E-03   -0.22608E-03 13976   0.465E-02    0.101E-02
DAV:  31    -0.481801370915E+03   -0.14169E-03   -0.14147E-03 13808   0.342E-02    0.772E-03
DAV:  32    -0.481801457147E+03   -0.86232E-04   -0.86531E-04 13752   0.324E-02    0.405E-03
DAV:  33    -0.481801510442E+03   -0.53295E-04   -0.53283E-04 13600   0.265E-02    0.341E-03
DAV:  34    -0.481801543017E+03   -0.32575E-04   -0.32995E-04 13368   0.262E-02    0.208E-03
DAV:  35    -0.481801563768E+03   -0.20751E-04   -0.20394E-04 13128   0.172E-02    0.205E-03
DAV:  36    -0.481801576708E+03   -0.12940E-04   -0.12640E-04 13056   0.197E-02    0.130E-03
DAV:  37    -0.481801584932E+03   -0.82238E-05   -0.78783E-05 12928   0.130E-02
   1 F= -.48180158E+03 E0= -.48169728E+03  d E =-.208609E+00

Ba2Zn, as DFT relaxed it:
I4/mmm; a 4.111, b 4.111, c 15.111, α 90.0, β 90.0, γ 90.0
Ba 4e 0.000 0.000 0.625
Zn 2a 0.000 0.000 0.000
Ba has 9 neighbours at 3.47–4.11 Å; Zn has 8 neighbours at 3.47 Å.

The relaxation of Ba2Zn on the coarser k-mesh, printed by the script:
step  energy/eV  volume/Å³  force/(eV/Å)  pressure/GPa  cycles
   1  -63.62233    128.677        0.1302        -0.226       8
   2  -63.62083    126.121        0.1414         0.098      11
   3  -63.63036    127.698        0.0059         0.021      11

VASP's OSZICAR for Ba2Zn, on the final 8×8×5 k-mesh:
       N       E                     dE             d eps       ncg     rms          rms(c)
DAV:   1    -0.636435688363E+02   -0.63644E+02   -0.96939E-01  7834   0.779E+00    0.769E-01
DAV:   2    -0.636439076222E+02   -0.33879E-03   -0.10523E-01  9534   0.550E+00    0.520E-01
DAV:   3    -0.636437264549E+02    0.18117E-03   -0.78890E-03  9548   0.138E+00    0.326E-01
DAV:   4    -0.636440564159E+02   -0.32996E-03   -0.27179E-03  9636   0.376E-01    0.101E-01
DAV:   5    -0.636440287984E+02    0.27618E-04   -0.21971E-04  9574   0.144E-01    0.319E-02
DAV:   6    -0.636440620461E+02   -0.33248E-04   -0.61323E-05  8362   0.455E-02    0.212E-02
DAV:   7    -0.636440684065E+02   -0.63604E-05   -0.89042E-06  9212   0.267E-02    0.579E-03
DAV:   8    -0.636440684626E+02   -0.56081E-07   -0.31740E-06  8810   0.105E-02
   1 F= -.63644068E+02 E0= -.63636811E+02  d E =-.145152E-01

BaZn, as DFT relaxed it:
Pm-3m; a 4.061, b 4.061, c 4.061, α 90.0, β 90.0, γ 90.0
Ba 1a 0.000 0.000 0.000
Zn 1b 0.500 0.500 0.500
Ba has 14 neighbours at 3.52–4.06 Å; Zn has 8 neighbours at 3.52 Å.

The relaxation of BaZn on the coarser k-mesh, printed by the script:
step  energy/eV  volume/Å³  force/(eV/Å)  pressure/GPa  cycles
   1  -36.16591     67.387             0        -0.116       7
   2   -36.1649     66.048             0         0.388      11
   3  -36.16603     66.995             0          0.02      11

VASP's OSZICAR for BaZn, on the final 8×8×8 k-mesh:
       N       E                     dE             d eps       ncg     rms          rms(c)
DAV:   1    -0.361528609532E+02   -0.36153E+02   -0.47556E-01  2848   0.425E+00    0.482E-01
DAV:   2    -0.361561177170E+02   -0.32568E-02   -0.14929E-02  3376   0.117E+00    0.334E-01
DAV:   3    -0.361567315515E+02   -0.61383E-03   -0.12290E-03  3072   0.393E-01    0.108E-01
DAV:   4    -0.361568904649E+02   -0.15891E-03   -0.32720E-04  2928   0.227E-01    0.279E-02
DAV:   5    -0.361568888010E+02    0.16639E-05   -0.16733E-05  3488   0.274E-02    0.108E-02
DAV:   6    -0.361568937675E+02   -0.49666E-05   -0.12595E-05  3008   0.228E-02    0.425E-03
DAV:   7    -0.361568937446E+02    0.22979E-07   -0.10587E-06  3040   0.499E-03
   1 F= -.36156894E+02 E0= -.36153370E+02  d E =-.704802E-02

Ba3Zn, as DFT relaxed it:
P4/mmm; a 4.163, b 4.163, c 11.137, α 90.0, β 90.0, γ 90.0
Ba 2g 0.000 0.000 0.831
Ba 1d 0.500 0.500 0.500
Zn 1c 0.500 0.500 0.000
Ba has 9 or 12 neighbours at 3.50–4.71 Å; Zn has 8 neighbours at 3.50 Å.

The relaxation of Ba3Zn on the coarser k-mesh, printed by the script:
step  energy/eV  volume/Å³  force/(eV/Å)  pressure/GPa  cycles
   1  -90.87351    190.638         0.118          0.05      10
   2  -90.87365    194.477        0.1058        -0.192      13
   3  -90.88546    193.054        0.0141         0.029      11

VASP's OSZICAR for Ba3Zn, on the final 8×8×3 k-mesh:
       N       E                     dE             d eps       ncg     rms          rms(c)
DAV:   1    -0.909556319685E+02   -0.90956E+02   -0.19298E+00  3252   0.121E+01    0.143E+00
DAV:   2    -0.909127933418E+02    0.42839E-01   -0.73145E-01  3232   0.933E+00    0.889E-01
DAV:   3    -0.909004196460E+02    0.12374E-01   -0.98191E-02  3140   0.242E+00    0.589E-01
DAV:   4    -0.909012641233E+02   -0.84448E-03   -0.10494E-02  3328   0.992E-01    0.113E-01
DAV:   5    -0.909012904256E+02   -0.26302E-04   -0.19899E-03  3656   0.550E-01    0.580E-02
DAV:   6    -0.909013171961E+02   -0.26771E-04   -0.18526E-04  3708   0.797E-02    0.384E-02
DAV:   7    -0.909013478905E+02   -0.30694E-04   -0.52343E-05  3256   0.467E-02    0.924E-03
DAV:   8    -0.909013477855E+02    0.10502E-06   -0.33482E-06  2708   0.145E-02
   1 F= -.90901348E+02 E0= -.90888505E+02  d E =-.256856E-01

Ba5Zn3, as DFT relaxed it:
P4/mmm; a 4.088, b 4.088, c 19.541, α 90.0, β 90.0, γ 90.0
Ba 1a 0.000 0.000 0.000
Ba 2g 0.000 0.000 0.204
Ba 2h 0.500 0.500 0.401
Zn 1b 0.000 0.000 0.500
Zn 2h 0.500 0.500 0.110
Ba has 9 or 14 neighbours at 3.43–4.09 Å; Zn has 8 neighbours at 3.43–3.60 Å.

The relaxation of Ba5Zn3 on the coarser k-mesh, printed by the script:
step   energy/eV  volume/Å³  force/(eV/Å)  pressure/GPa  cycles
   1  -163.24191    328.726        0.1112        -0.225      14
   2  -163.23924    322.194        0.1165         0.068      12
   3  -163.27214    326.516         0.018         0.004      12

VASP's OSZICAR for Ba5Zn3, on the final 8×8×2 k-mesh:
       N       E                     dE             d eps       ncg     rms          rms(c)
DAV:   1    -0.163632098267E+03   -0.16363E+03   -0.47430E+00  4968   0.163E+01    0.219E+00
DAV:   2    -0.164532771231E+03   -0.90067E+00   -0.14483E+01  5224   0.140E+01    0.308E+00
DAV:   3    -0.163345506966E+03    0.11873E+01   -0.10128E+01  5184   0.439E+00    0.853E-01
DAV:   4    -0.163411004525E+03   -0.65498E-01   -0.26782E-01  5192   0.312E+00    0.513E-01
DAV:   5    -0.163411275367E+03   -0.27084E-03   -0.42660E-02  5584   0.886E-01    0.120E-01
DAV:   6    -0.163411442426E+03   -0.16706E-03   -0.37641E-03  5376   0.427E-01    0.708E-02
DAV:   7    -0.163411571449E+03   -0.12902E-03   -0.61070E-04  5536   0.184E-01    0.330E-02
DAV:   8    -0.163411599289E+03   -0.27840E-04   -0.91247E-05  5632   0.915E-02    0.115E-02
DAV:   9    -0.163411599988E+03   -0.69821E-06   -0.89040E-06  4096   0.346E-02
   1 F= -.16341160E+03 E0= -.16339172E+03  d E =-.397631E-01

Ba3Zn2, as DFT relaxed it:
P4/mmm; a 4.076, b 4.076, c 23.438, α 90.0, β 90.0, γ 90.0
Ba 2g 0.000 0.000 0.843
Ba 2g 0.000 0.000 0.326
Ba 1b 0.000 0.000 0.500
Ba 1c 0.500 0.500 0.000
Zn 2h 0.500 0.500 0.239
Zn 2h 0.500 0.500 0.416
Ba has 12 to 14 neighbours at 3.47–4.67 Å; Zn has 8 neighbours at 3.47–3.57 Å.

The relaxation of Ba3Zn2 on the coarser k-mesh, printed by the script:
step   energy/eV  volume/Å³  force/(eV/Å)  pressure/GPa  cycles
   1  -199.27942     393.32        0.0857         -0.19      25
   2  -199.27942    385.505        0.0833         0.147      15
   3  -199.29853    389.478        0.0103         0.012      13

VASP's OSZICAR for Ba3Zn2, on the final 8×8×2 k-mesh:
       N       E                     dE             d eps       ncg     rms          rms(c)
DAV:   1    -0.267481376316E+03   -0.26748E+03   -0.31135E+02  7304   0.604E+01    0.113E+01
DAV:   2    -0.274497402722E+03   -0.70160E+01   -0.94201E+02  7912   0.808E+01    0.646E+01
DAV:   3    -0.208690492362E+03    0.65807E+02   -0.39330E+02  7336   0.158E+02    0.155E+01
DAV:   4    -0.203224814700E+03    0.54657E+01   -0.77222E+01  7536   0.814E+01    0.959E+00
DAV:   5    -0.202535423823E+03    0.68939E+00   -0.33616E+01  7056   0.540E+01    0.797E+00
DAV:   6    -0.203570160574E+03   -0.10347E+01   -0.56382E+01  6784   0.129E+01    0.606E+00
DAV:   7    -0.201958293324E+03    0.16119E+01   -0.27380E+00  6984   0.685E+00    0.529E+00
DAV:   8    -0.201636545220E+03    0.32175E+00   -0.26481E-01  7144   0.294E+00    0.492E+00
DAV:   9    -0.200219446111E+03    0.14171E+01   -0.14977E+00  6960   0.428E+00    0.371E+00
DAV:  10    -0.199699313638E+03    0.52013E+00   -0.56397E-01  6704   0.459E+00    0.258E+00
DAV:  11    -0.199535834352E+03    0.16348E+00   -0.18471E-01  7040   0.263E+00    0.197E+00
DAV:  12    -0.199492532792E+03    0.43302E-01   -0.29231E-02  7488   0.126E+00    0.169E+00
DAV:  13    -0.199378632103E+03    0.11390E+00   -0.16389E-01  6872   0.332E+00    0.880E-01
DAV:  14    -0.199339416975E+03    0.39215E-01   -0.17868E-01  7088   0.283E+00    0.289E-01
DAV:  15    -0.199344529398E+03   -0.51124E-02   -0.24791E-02  6784   0.103E+00    0.290E-01
DAV:  16    -0.199343103332E+03    0.14261E-02   -0.55754E-03  6944   0.749E-01    0.197E-01
DAV:  17    -0.199343168313E+03   -0.64981E-04   -0.23719E-02  6688   0.106E+00    0.153E-01
DAV:  18    -0.199342360625E+03    0.80769E-03   -0.26375E-03  6032   0.412E-01    0.112E-01
DAV:  19    -0.199341699516E+03    0.66111E-03   -0.91176E-04  6840   0.366E-01    0.734E-02
DAV:  20    -0.199341544903E+03    0.15461E-03   -0.37275E-04  6528   0.116E-01    0.473E-02
DAV:  21    -0.199341515433E+03    0.29470E-04   -0.17973E-04  7056   0.178E-01    0.308E-02
DAV:  22    -0.199341500613E+03    0.14820E-04   -0.17557E-04  6280   0.127E-01    0.173E-02
DAV:  23    -0.199341498672E+03    0.19410E-05   -0.36273E-05  5608   0.671E-02    0.776E-03
DAV:  24    -0.199341498735E+03   -0.63117E-07   -0.52528E-06  3960   0.300E-02
   1 F= -.19934150E+03 E0= -.19931676E+03  d E =-.494742E-01

BaZn2, as DFT relaxed it:
C2/c; a 9.471, b 7.467, c 4.998, α 90.0, β 121.7, γ 90.0
Ba 4e 0.000 0.683 0.250
Zn 8f 0.334 0.595 0.084
Ba has 12 neighbours at 3.28–4.15 Å; Zn has 8 neighbours at 2.68–3.73 Å.

The relaxation of BaZn2 on the coarser k-mesh, printed by the script:
step  energy/eV  volume/Å³  force/(eV/Å)  pressure/GPa  cycles
   1  -89.86204    153.478        0.0821        -0.413      10
   2  -89.86728    150.427        0.0852          0.21      14
   3  -89.87523    150.168        0.0231         0.218      11
   4    -89.877    150.625        0.0314         0.028      12
   5  -89.87658    150.963        0.0165        -0.011      11
   6  -89.87853    150.758        0.0061         0.005      12
   7  -89.89163    150.758        0.0802         0.028      10
   8  -89.88825    147.761        0.0867         0.764      10
   9  -89.90808    150.205        0.0248          0.03      10
  10  -89.90989    149.972        0.0138         0.186      12
  11   -89.9106    150.296        0.0026         0.146      13

VASP's OSZICAR for BaZn2, on the final 8×6×6 k-mesh:
       N       E                     dE             d eps       ncg     rms          rms(c)
DAV:   1    -0.900644286978E+02   -0.90064E+02   -0.31050E+00 13152   0.268E+01    0.204E+00
DAV:   2    -0.899240970399E+02    0.14033E+00   -0.12316E+00 12856   0.261E+01    0.651E-01
DAV:   3    -0.899180196205E+02    0.60774E-02   -0.74602E-02 12832   0.623E+00    0.359E-01
DAV:   4    -0.899183080590E+02   -0.28844E-03   -0.93008E-03 16352   0.981E-01    0.923E-02
DAV:   5    -0.899183847663E+02   -0.76707E-04   -0.68348E-04 15168   0.302E-01    0.430E-02
DAV:   6    -0.899184041929E+02   -0.19427E-04   -0.72219E-05 14096   0.112E-01    0.223E-02
DAV:   7    -0.899184172296E+02   -0.13037E-04   -0.13843E-05 11144   0.366E-02    0.665E-03
DAV:   8    -0.899184230089E+02   -0.57792E-05   -0.20773E-06  6736   0.358E-02    0.201E-03
DAV:   9    -0.899184258678E+02   -0.28590E-05   -0.88802E-07  6408   0.182E-02    0.113E-03
DAV:  10    -0.899184251783E+02    0.68954E-06   -0.61205E-07  6408   0.159E-02
   1 F= -.89918425E+02 E0= -.89910386E+02  d E =-.160785E-01

Ti3Zn, as DFT relaxed it:
Pm-3m; a 3.989, b 3.989, c 3.989, α 90.0, β 90.0, γ 90.0
Ti 3c 0.000 0.500 0.500
Zn 1a 0.000 0.000 0.000
Ti has 12 neighbours at 2.82 Å; Zn has 12 neighbours at 2.82 Å.

The relaxation of Ti3Zn on the coarser k-mesh, printed by the script:
step  energy/eV  volume/Å³  force/(eV/Å)  pressure/GPa  cycles
   1   -53.6349      64.18             0        -1.238      10
   2   -53.6386     63.478             0         0.045      10

VASP's OSZICAR for Ti3Zn, on the final 8×8×8 k-mesh:
       N       E                     dE             d eps       ncg     rms          rms(c)
DAV:   1    -0.538382209544E+02   -0.53838E+02   -0.17846E+00  4752   0.271E+01    0.236E+00
DAV:   2    -0.536660720071E+02    0.17215E+00   -0.11032E+00  4448   0.216E+01    0.799E-01
DAV:   3    -0.536479787369E+02    0.18093E-01   -0.12188E-01  4560   0.760E+00    0.253E-01
DAV:   4    -0.536494143578E+02   -0.14356E-02   -0.13651E-02  6240   0.141E+00    0.146E-01
DAV:   5    -0.536497260749E+02   -0.31172E-03   -0.54529E-04  5248   0.214E-01    0.294E-02
DAV:   6    -0.536497237760E+02    0.22989E-05   -0.42398E-05  5792   0.127E-01    0.782E-03
DAV:   7    -0.536497277862E+02   -0.40101E-05   -0.82141E-06  5648   0.445E-02    0.284E-03
DAV:   8    -0.536497283744E+02   -0.58826E-06   -0.10132E-06  3152   0.197E-02
   1 F= -.53649728E+02 E0= -.53638499E+02  d E =-.224590E-01

Ti4Zn, as DFT relaxed it:
I4/mmm; a 2.855, b 2.855, c 20.141, α 90.0, β 90.0, γ 90.0
Ti 4e 0.000 0.000 0.596
Ti 4e 0.500 0.500 0.698
Zn 2a 0.000 0.000 0.000
Ti has 12 neighbours at 2.79–2.92 Å; Zn has 12 neighbours at 2.79–2.86 Å.

The relaxation of Ti4Zn on the coarser k-mesh, printed by the script:
step  energy/eV  volume/Å³  force/(eV/Å)  pressure/GPa  cycles
   1   -68.4167     83.234        0.3287        -0.987      18
   2   -68.4215     81.891        0.4256         0.394      14
   3  -68.44885     82.055        0.1639         0.198      13
   4  -68.44829     81.992        0.1657         0.137      12
   5  -68.45379     82.064        0.0108         0.029      11
   6   -68.4525      82.17        0.0324        -0.078      11
   7   -68.4538     82.103        0.0017         0.012      11

VASP's OSZICAR for Ti4Zn, on the final 12×12×4 k-mesh:
       N       E                     dE             d eps       ncg     rms          rms(c)
DAV:   1    -0.702507020234E+02   -0.70251E+02   -0.10259E+01 18444   0.339E+01    0.848E+00
DAV:   2    -0.849761346635E+02   -0.14725E+02   -0.98280E+01 19564   0.747E+01    0.269E+01
DAV:   3    -0.671599694359E+02    0.17816E+02   -0.35612E+01 20348   0.577E+01    0.276E+00
DAV:   4    -0.685014933493E+02   -0.13415E+01   -0.28075E+00 18556   0.154E+01    0.191E+00
DAV:   5    -0.684923777415E+02    0.91156E-02   -0.36111E-01 18524   0.728E+00    0.150E+00
DAV:   6    -0.684665230784E+02    0.25855E-01   -0.32314E-01 18444   0.574E+00    0.690E-01
DAV:   7    -0.684575842013E+02    0.89389E-02   -0.48720E-02 19076   0.291E+00    0.335E-01
DAV:   8    -0.684550337679E+02    0.25504E-02   -0.27368E-02 18236   0.150E+00    0.240E-01
DAV:   9    -0.684553467944E+02   -0.31303E-03   -0.86415E-03 19132   0.110E+00    0.126E-01
DAV:  10    -0.684550621638E+02    0.28463E-03   -0.33600E-03 18436   0.736E-01    0.302E-02
DAV:  11    -0.684551031495E+02   -0.40986E-04   -0.43141E-04 19588   0.248E-01    0.149E-02
DAV:  12    -0.684551028403E+02    0.30917E-06   -0.98432E-05 18484   0.105E-01    0.302E-03
DAV:  13    -0.684551058726E+02   -0.30322E-05   -0.22095E-05 12028   0.387E-02    0.362E-03
DAV:  14    -0.684551058107E+02    0.61911E-07   -0.77345E-06 11540   0.279E-02
   1 F= -.68455106E+02 E0= -.68442861E+02  d E =-.244906E-01

TiZn, as DFT relaxed it:
Pm-3m; a 3.112, b 3.112, c 3.112, α 90.0, β 90.0, γ 90.0
Ti 1b 0.500 0.500 0.500
Zn 1a 0.000 0.000 0.000
Ti has 14 neighbours at 2.69–3.11 Å; Zn has 8 neighbours at 2.69 Å.

The relaxation of TiZn on the coarser k-mesh, printed by the script:
step  energy/eV  volume/Å³  force/(eV/Å)  pressure/GPa  cycles
   1  -23.86963     30.631             0        -1.944      10
   2  -23.87314     30.131             0         0.086      12

VASP's OSZICAR for TiZn, on the final 11×11×11 k-mesh:
       N       E                     dE             d eps       ncg     rms          rms(c)
DAV:   1    -0.238744086479E+02   -0.23874E+02   -0.46535E-01  5488   0.101E+01    0.555E-01
DAV:   2    -0.238689688472E+02    0.54398E-02   -0.67362E-02  5152   0.632E+00    0.369E-01
DAV:   3    -0.238677352924E+02    0.12336E-02   -0.72267E-03  4368   0.210E+00    0.187E-01
DAV:   4    -0.238680005556E+02   -0.26526E-03   -0.79749E-04  5808   0.255E-01    0.261E-02
DAV:   5    -0.238680107546E+02   -0.10199E-04   -0.34922E-05  5232   0.106E-01    0.104E-02
DAV:   6    -0.238680117926E+02   -0.10380E-05   -0.50295E-06  5664   0.127E-02    0.461E-03
DAV:   7    -0.238680109425E+02    0.85004E-06   -0.20795E-06  3552   0.223E-02    0.127E-03
DAV:   8    -0.238680115149E+02   -0.57235E-06   -0.13047E-07  3360   0.396E-03
   1 F= -.23868012E+02 E0= -.23866934E+02  d E =-.215523E-02

Ti5Zn2, as DFT relaxed it:
C2/m; a 11.016, b 2.971, c 7.112, α 90.0, β 104.0, γ 90.0
Ti 4i 0.862 0.500 0.059
Ti 4i 0.720 0.500 0.658
Ti 2d 0.000 0.500 0.500
Zn 4i 0.569 0.500 0.232
Ti has 11 to 13 neighbours at 2.67–3.35 Å; Zn has 9 neighbours at 2.67–3.09 Å.

The relaxation of Ti5Zn2 on the coarser k-mesh, printed by the script:
step  energy/eV  volume/Å³  force/(eV/Å)  pressure/GPa  cycles
   1  -92.17179    113.845        0.1579        -0.997      18
   2  -92.21825     113.31        0.0868        -0.459      16
   3  -92.23131    112.594        0.0574         0.406      16
   4  -92.23263    112.928        0.0127         0.012      13
   5  -92.23267    112.979        0.0089        -0.015      13

VASP's OSZICAR for Ti5Zn2, on the final 12×6×5 k-mesh:
       N       E                     dE             d eps       ncg     rms          rms(c)
DAV:   1    -0.935415720299E+02   -0.93542E+02   -0.79427E+00 28052   0.322E+01    0.696E+00
DAV:   2    -0.991434194625E+02   -0.56018E+01   -0.38790E+01 28308   0.482E+01    0.234E+01
DAV:   3    -0.915185824730E+02    0.76248E+01   -0.30399E+01 30524   0.619E+01    0.298E+00
DAV:   4    -0.922729590867E+02   -0.75438E+00   -0.27570E+00 27980   0.160E+01    0.184E+00
DAV:   5    -0.922879862412E+02   -0.15027E-01   -0.50425E-01 29532   0.664E+00    0.160E+00
DAV:   6    -0.922644009640E+02    0.23585E-01   -0.11894E-01 28540   0.351E+00    0.979E-01
DAV:   7    -0.922528280788E+02    0.11573E-01   -0.80340E-02 28420   0.292E+00    0.244E-01
DAV:   8    -0.922548253704E+02   -0.19973E-02   -0.14921E-02 29716   0.144E+00    0.149E-01
DAV:   9    -0.922557281244E+02   -0.90275E-03   -0.64195E-03 29812   0.912E-01    0.193E-01
DAV:  10    -0.922553081629E+02    0.41996E-03   -0.19610E-03 28252   0.619E-01    0.672E-02
DAV:  11    -0.922553042859E+02    0.38770E-05   -0.94740E-04 28068   0.297E-01    0.128E-02
DAV:  12    -0.922553230143E+02   -0.18728E-04   -0.15481E-04 28868   0.141E-01    0.807E-03
DAV:  13    -0.922553257923E+02   -0.27780E-05   -0.48259E-05 23996   0.614E-02    0.485E-03
DAV:  14    -0.922553261428E+02   -0.35045E-06   -0.14748E-05 17764   0.383E-02
   1 F= -.92255326E+02 E0= -.92237267E+02  d E =-.361185E-01

Ti5Zn3, as DFT relaxed it:
P4/mmm; a 3.009, b 3.009, c 13.892, α 90.0, β 90.0, γ 90.0
Ti 2g 0.000 0.000 0.245
Ti 2h 0.500 0.500 0.623
Ti 1a 0.000 0.000 0.000
Zn 2h 0.500 0.500 0.122
Zn 1b 0.000 0.000 0.500
Ti has 12 or 14 neighbours at 2.72–3.41 Å; Zn has 8 neighbours at 2.72–2.73 Å.

The relaxation of Ti5Zn3 on the coarser k-mesh, printed by the script:
step   energy/eV  volume/Å³  force/(eV/Å)  pressure/GPa  cycles
   1  -101.54425    127.405        0.1403        -1.525      24
   2  -101.57028    126.064        0.0597        -0.223      18
   3   -101.5721    125.751        0.0203         0.091      14

VASP's OSZICAR for Ti5Zn3, on the final 11×11×3 k-mesh:
       N       E                     dE             d eps       ncg     rms          rms(c)
DAV:   1    -0.104307491598E+03   -0.10431E+03   -0.97685E+00  9904   0.492E+01    0.871E+00
DAV:   2    -0.135598648227E+03   -0.31291E+02   -0.40939E+01 10120   0.792E+01    0.396E+01
DAV:   3    -0.998262499785E+02    0.35772E+02   -0.49884E+01 10096   0.879E+01    0.431E+00
DAV:   4    -0.101768435987E+03   -0.19422E+01   -0.47351E+00  9760   0.205E+01    0.296E+00
DAV:   5    -0.101750800963E+03    0.17635E-01   -0.77430E-01 10240   0.921E+00    0.293E+00
DAV:   6    -0.101626541725E+03    0.12426E+00   -0.33543E-01  9584   0.671E+00    0.158E+00
DAV:   7    -0.101581243567E+03    0.45298E-01   -0.33961E-01  9808   0.539E+00    0.378E-01
DAV:   8    -0.101585111040E+03   -0.38675E-02   -0.42658E-02  9840   0.305E+00    0.340E-01
DAV:   9    -0.101585408876E+03   -0.29784E-03   -0.96367E-03  9600   0.980E-01    0.248E-01
DAV:  10    -0.101584824896E+03    0.58398E-03   -0.80185E-03  9712   0.814E-01    0.530E-02
DAV:  11    -0.101584913067E+03   -0.88172E-04   -0.14669E-03 10584   0.501E-01    0.157E-02
DAV:  12    -0.101584943018E+03   -0.29951E-04   -0.28585E-04 10304   0.198E-01    0.176E-02
DAV:  13    -0.101584933985E+03    0.90327E-05   -0.78556E-05  8624   0.100E-01    0.523E-03
DAV:  14    -0.101584935974E+03   -0.19886E-05   -0.24157E-05  6312   0.476E-02    0.574E-03
DAV:  15    -0.101584936636E+03   -0.66191E-06   -0.67018E-06  5352   0.338E-02
   1 F= -.10158494E+03 E0= -.10156622E+03  d E =-.374432E-01

Ti3Zn2, as DFT relaxed it:
I4/mmm; a 2.966, b 2.966, c 17.736, α 90.0, β 90.0, γ 90.0
Ti 4e 0.500 0.500 0.802
Ti 2b 0.500 0.500 0.000
Zn 4e 0.500 0.500 0.598
Ti has 12 or 14 neighbours at 2.72–3.51 Å; Zn has 8 neighbours at 2.72–2.75 Å.

The relaxation of Ti3Zn2 on the coarser k-mesh, printed by the script:
step  energy/eV  volume/Å³  force/(eV/Å)  pressure/GPa  cycles
   1  -62.71058     78.776        0.0969         -1.31      17
   2   -62.7214     78.082        0.0486         -0.06      11
   3  -62.72165     78.003        0.0084         0.056      11

VASP's OSZICAR for Ti3Zn2, on the final 11×11×4 k-mesh:
       N       E                     dE             d eps       ncg     rms          rms(c)
DAV:   1    -0.669207123182E+02   -0.66921E+02   -0.26015E+01 20056   0.439E+01    0.117E+01
DAV:   2    -0.975190783186E+02   -0.30598E+02   -0.58011E+01 21240   0.798E+01    0.440E+01
DAV:   3    -0.615786450454E+02    0.35940E+02   -0.15280E+02 22360   0.123E+02    0.547E+00
DAV:   4    -0.629530146973E+02   -0.13744E+01   -0.46021E+00 22528   0.243E+01    0.329E+00
DAV:   5    -0.627910319920E+02    0.16198E+00   -0.64141E-01 21792   0.951E+00    0.178E+00
DAV:   6    -0.627360721796E+02    0.54960E-01   -0.21831E-01 21928   0.521E+00    0.546E-01
DAV:   7    -0.627409077847E+02   -0.48356E-02   -0.16062E-02 21416   0.189E+00    0.546E-01
DAV:   8    -0.627392204628E+02    0.16873E-02   -0.11095E-02 21280   0.102E+00    0.282E-01
DAV:   9    -0.627377306988E+02    0.14898E-02   -0.78629E-03 21360   0.103E+00    0.388E-02
DAV:  10    -0.627378295973E+02   -0.98898E-04   -0.83531E-04 23421   0.342E-01    0.123E-02
DAV:  11    -0.627378315297E+02   -0.19324E-05   -0.39492E-05 21408   0.934E-02    0.476E-03
DAV:  12    -0.627378322062E+02   -0.67653E-06   -0.27137E-06 13698   0.267E-02
   1 F= -.62737832E+02 E0= -.62728483E+02  d E =-.186974E-01

Further known sources of error: the choice of spin order or orbital filling.
